# A shear to the peak of the stress for S107: NaFeCuO2

Its self-consistent runs, the preliminary ones and those for corrections included. Energies and band edges depend on the program, functional, cutoff and k-points
| Program | Functional | Cutoff (eV) | Cell | Å³/atom | k-points | Energy (eV) | Pressure (GPa) | Largest force (eV/Å) |
| --- | --- | --- | --- | --- | --- | --- | --- | --- |
| Our DFT code | r2scan+rvv10 (spin) | 500 | Na12Cu12Fe12O24 | 11.662 | 14 | −164890.77391 | 0.064 | 0.3294 |
| Our DFT code | r2scan+rvv10 (spin) | 500 | Na12Cu12Fe12O24 | 11.683 | 24 | −164890.78862 | 0.001 | 0.0096 |
| Our DFT code | r2scan+rvv10 (spin) | 500 | Na12Cu12Fe12O24 | 11.683 | 48 | −164890.77991 | −0.002 | 0.0333 |
| Our DFT code | r2scan+rvv10 (spin) | 500 | Na12Cu12Fe12O24 | 11.683 | 68 | −164890.78027 | −0.004 | 0.0019 |
| Our DFT code | r2scan+rvv10 (spin) | 500 | Na12Cu12Fe12O24 | 11.800 | 68 | −164890.73812 | −1.025 | 0.0016 |
| Our DFT code | r2scan+rvv10 (spin) | 500 | Na12Cu12Fe12O24 | 11.800 | 68 | −164890.73969 | −0.968 | 0.0011 |
| Our DFT code | r2scan+rvv10 (spin) | 500 | Na12Cu12Fe12O24 | 11.800 | 68 | −164890.74436 | −0.832 | 0.0016 |
| Our DFT code | r2scan+rvv10 (spin) | 500 | Na12Cu12Fe12O24 | 11.683 | 68 | −164890.76835 | 0.005 | 0.0009 |
| Our DFT code | r2scan+rvv10 (spin) | 500 | Na12Cu12Fe12O24 | 11.683 | 68 | −164890.77592 | −0.035 | 0.0013 |
| Our DFT code | r2scan+rvv10 (spin) | 500 | Na12Cu12Fe12O24 | 11.682 | 68 | −164890.78030 | −0.000 | 0.0013 |
| Our DFT code | r2scan+rvv10 (spin) | 500 | Na12Cu12Fe12O24 | 11.680 | 68 | −164890.67619 | −0.063 | 0.0012 |
| Our DFT code | r2scan+rvv10 (spin) | 500 | Na12Cu12Fe12O24 | 11.671 | 68 | −164890.67724 | −0.004 | 0.0015 |
| Our DFT code | r2scan+rvv10 (spin) | 500 | Na12Cu12Fe12O24 | 11.655 | 68 | −164890.43095 | −0.384 | 0.0012 |
| Our DFT code | r2scan+rvv10 (spin) | 500 | Na12Cu12Fe12O24 | 11.593 | 68 | −164890.46681 | −0.152 | 0.0010 |
| Our DFT code | r2scan+rvv10 (spin) | 500 | Na12Cu12Fe12O24 | 11.550 | 68 | −164890.47329 | 0.031 | 0.0014 |
| Our DFT code | r2scan+rvv10 (spin) | 500 | Na12Cu12Fe12O24 | 11.552 | 68 | −164890.47336 | 0.004 | 0.0023 |
